# Powder patterns and thermal motion: Na3Hg2HN6O19, polymorph S15

DFT here is VASP in r²SCAN+rVV10.

The nominal charges in Na3Hg2HN6O19 are Na +1, Hg +2, H +1, N +5 and O -2.

Conventional cell of polymorph S15 at 300 K, from DFT's static cell and the learned potential's expansion by zero-point and thermal motion together
| Space group | a (Å) | b | c | α (°) | β | γ |
| --- | --- | --- | --- | --- | --- | --- |
| P1 | 7.990 | 8.179 | 11.994 | 92.5 | 92.7 | 91.1 |

Its highest X-ray peaks from 2θ = 3.1° to 70°, simulated for a wavelength of 1.5406 Å and lines 0.12° wide, each given by the reflection that adds the most at its top, and how far the learned potential's own cell would shift that
| h k l | d (Å) | 2θ (°) | Peak's height (highest = 100) | Shift in 2θ (°) |
| --- | --- | --- | --- | --- |
| 0 0 1 | 11.968 | 7.38 | 62 | −0.01 |
| 0 1 0 | 8.169 | 10.82 | 99 | −0.06 |
| 1 −1 1 | 5.192 | 17.06 | 100 | −0.17 |
| 1 0 −2 | 4.904 | 18.08 | 40 | −0.08 |
| 1 1 −2 | 4.248 | 20.89 | 58 | −0.16 |
| 2 0 −1 | 3.841 | 23.14 | 40 | −0.18 |

Mean square displacements in S15 at 300 K, in the learned potential (Å²)
| H | N | O | Na | Hg |
| --- | --- | --- | --- | --- |
| 0.0356 | 0.0208 | 0.0306 | 0.0268 | 0.0228 |

Limits and warnings
Texture, absorption, anomalous scattering and diffuse scattering are left out.
Neutrons are strongly absorbed by natural Hg, and that absorption is left out.
In S15 41% of the rms force at 300 K isn't harmonic, so its values at that temperature and above are rough.
For H in S15 51% of the rms force isn't harmonic at 100 K, so that element's motion is rough from there.
No separate long-range electric term is added to the phonons, so the splitting of longitudinal from transverse optical modes is missing at Γ and rough near it.
Ordinary hydrogen gives neutrons a large incoherent background, and the deuteride's strengths would differ.
